# More states and competing phases in DFT: In4TeCl16

DFT here is VASP in r²SCAN+rVV10.

S24, as DFT relaxed it:
P1; a 6.423, b 11.066, c 17.319, α 86.1, β 83.2, γ 89.7
In 0.516 0.256 0.494
In 0.018 0.090 0.495
In 0.124 0.125 0.153
In 0.626 0.959 0.154
In 0.012 0.755 0.498
In 0.513 0.590 0.497
In 0.131 0.460 0.150
In 0.629 0.624 0.150
Te 0.639 0.284 0.792
Te 0.506 0.929 0.855
Cl 0.669 0.093 0.579
Cl 0.169 0.235 0.579
Cl 0.010 0.301 0.067
Cl 0.509 0.802 0.067
Cl 0.664 0.736 0.582
Cl 0.165 0.590 0.582
Cl 0.479 0.478 0.065
Cl 0.977 0.624 0.065
Cl 0.442 0.464 0.810
Cl 0.194 0.824 0.909
Cl 0.394 0.930 0.733
Cl 0.838 0.060 0.783
Cl 0.251 0.284 0.234
Cl 0.749 0.782 0.235
Cl 0.891 0.931 0.413
Cl 0.369 0.105 0.411
Cl 0.633 0.412 0.581
Cl 0.132 0.914 0.581
Cl 0.865 0.606 0.414
Cl 0.393 0.433 0.412
Cl 0.773 0.109 0.237
Cl 0.274 0.957 0.236
Cl 0.973 0.979 0.068
Cl 0.473 0.121 0.068
Cl 0.868 0.257 0.411
Cl 0.363 0.756 0.413
Cl 0.278 0.609 0.233
Cl 0.780 0.458 0.234
Cl 0.702 0.750 0.838
Cl 0.950 0.390 0.738
Cl 0.306 0.153 0.864
Cl 0.749 0.283 0.914
In has 6 Cl at 2.52–2.54 Å; Te has 4 Cl at 2.31–2.72 Å.

The relaxation of S24 on the coarser k-mesh, printed by the script:
step   energy/eV  volume/Å³  force/(eV/Å)  pressure/GPa  cycles
   1  -464.86637   1191.034        0.4232         1.391      18
   2  -464.90127   1214.992        0.4205         1.145      15
   3  -465.01092   1225.269        0.0521         0.074      15
   4  -465.01287   1223.974        0.0146         0.041      11
   5  -465.01401   1220.136        0.0253         0.049      12
   6  -465.01418   1216.495        0.0436         0.077      14
   7  -465.01433   1217.477        0.0638         0.042      14
   8  -465.01688   1217.888        0.0527         0.046      15
   9  -465.02139   1220.004        0.0774         0.025      16
  10   -465.0267   1222.578        0.0668         0.072      18
  11  -465.02762   1221.547        0.0422         0.043      14
  12  -465.02863   1220.819        0.0732         0.013      13
  13  -465.02195   1219.739        0.1995        -0.053      16
  14   -465.0288   1223.167        0.1179         0.087      15
  15  -465.03156   1223.849        0.1122         0.033      14
  16  -465.03116   1222.725         0.164         0.017      13
  17  -465.03466   1222.268        0.0615         0.043      15
  18  -465.03571    1221.19        0.0484         0.079      15
  19  -465.02383   1220.034        0.3134         0.105      15
  20   -465.0367   1221.485        0.0669         0.102      16
  21  -465.03779   1223.444        0.0616         0.103      12
  22  -465.03823   1225.373        0.0275         0.182      12
  23  -464.98528   1252.284        0.3639        -0.269      18
  24  -465.03653   1230.985        0.0307         0.006      15
  25  -465.13439   1230.985        0.1181        -0.041      15
  26  -465.13482   1207.741        0.1204           0.2      14
  27  -465.16386   1216.546        0.0488         0.058      16
  28  -465.16958   1219.652        0.0269         0.031      14

VASP's OSZICAR for S24, on the final 4×2×2 k-mesh:
       N       E                     dE             d eps       ncg     rms          rms(c)
DAV:   1    -0.465186905656E+03   -0.46519E+03   -0.98721E+00  8176   0.161E+01    0.753E+00
DAV:   2    -0.465167400122E+03    0.19506E-01   -0.74834E-01 10352   0.106E+01    0.743E+00
DAV:   3    -0.465166263777E+03    0.11363E-02   -0.93097E-02 10032   0.252E+00    0.538E+00
DAV:   4    -0.465168766214E+03   -0.25024E-02   -0.74646E-02  9312   0.223E+00    0.452E-01
DAV:   5    -0.465169423738E+03   -0.65752E-03   -0.11445E-02 10416   0.167E+00    0.288E-01
DAV:   6    -0.465169544901E+03   -0.12116E-03   -0.18791E-03 10400   0.349E-01    0.295E-01
DAV:   7    -0.465169573910E+03   -0.29009E-04   -0.30111E-04  9184   0.153E-01    0.224E-01
DAV:   8    -0.465169583966E+03   -0.10056E-04   -0.12055E-04  6416   0.124E-01
   1 F= -.46516958E+03 E0= -.46516958E+03  d E =-.144963E-13

S18, as DFT relaxed it:
P-1; a 6.396, b 11.067, c 17.797, α 100.7, β 100.0, γ 90.1
In 2i 0.081 0.384 0.172
In 2i 0.581 0.552 0.171
In 2i 0.585 0.886 0.173
In 2i 0.085 0.051 0.171
Te 2i 0.984 0.322 0.514
Cl 2i 0.944 0.567 0.256
Cl 2i 0.292 0.694 0.590
Cl 2i 0.521 0.256 0.743
Cl 2i 0.024 0.758 0.745
Cl 2i 0.949 0.920 0.256
Cl 2i 0.448 0.067 0.257
Cl 2i 0.145 0.143 0.459
Cl 2i 0.225 0.786 0.420
Cl 2i 0.445 0.421 0.256
Cl 2i 0.807 0.545 0.565
Cl 2i 0.308 0.306 0.912
Cl 2i 0.806 0.806 0.912
Cl 2i 0.214 0.519 0.088
Cl 2i 0.718 0.017 0.088
Cl 2i 0.284 0.632 0.912
Cl 2i 0.220 0.868 0.089
In has 6 Cl at 2.51–2.54 Å; Te has 4 Cl at 2.30–2.72 Å.

The relaxation of S18 on the coarser k-mesh, printed by the script:
step   energy/eV  volume/Å³  force/(eV/Å)  pressure/GPa  cycles
   1  -465.08184   1192.609        0.4221         1.326      10
   2  -465.10512   1216.602        0.4239         1.053      15
   3  -465.20267   1218.033        0.0372         0.116      12

VASP's OSZICAR for S18, on the final 4×2×2 k-mesh:
       N       E                     dE             d eps       ncg     rms          rms(c)
DAV:   1    -0.465715982496E+03   -0.46572E+03   -0.12524E+01  9864   0.434E+01    0.663E+00
DAV:   2    -0.465313167300E+03    0.40282E+00   -0.15682E+00 10144   0.211E+01    0.270E+00
DAV:   3    -0.465198926824E+03    0.11424E+00   -0.65299E-01 10408   0.894E+00    0.191E+00
DAV:   4    -0.465211871478E+03   -0.12945E-01   -0.16142E-01  9824   0.318E+00    0.209E+00
DAV:   5    -0.465216081488E+03   -0.42100E-02   -0.21705E-02 10368   0.130E+00    0.112E+00
DAV:   6    -0.465214673086E+03    0.14084E-02   -0.11844E-02  9440   0.253E+00    0.446E-01
DAV:   7    -0.465215121399E+03   -0.44831E-03   -0.57193E-03 10104   0.601E-01    0.618E-01
DAV:   8    -0.465215080475E+03    0.40924E-04   -0.76120E-04 10352   0.258E-01    0.519E-01
DAV:   9    -0.465215063292E+03    0.17183E-04   -0.19712E-05  4464   0.746E-02    0.467E-01
DAV:  10    -0.465215066069E+03   -0.27769E-05   -0.13815E-03  9304   0.627E-01    0.536E-02
DAV:  11    -0.465215096973E+03   -0.30904E-04   -0.43915E-04  9768   0.153E-01    0.581E-02
DAV:  12    -0.465215089728E+03    0.72449E-05   -0.46856E-06  4176   0.485E-02
   1 F= -.46521509E+03 E0= -.46521509E+03  d E =-.260521E-13

S10, as DFT relaxed it:
Pc; a 17.675, b 11.156, c 6.413, α 90.0, β 90.2, γ 90.0
In 2a 0.510 0.584 0.697
In 2a 0.844 0.084 0.531
In 2a 0.511 0.084 0.198
In 2a 0.846 0.416 0.527
Te 2a 0.178 0.108 0.534
Cl 2a 0.430 0.926 0.021
Cl 2a 0.926 0.249 0.381
Cl 2a 0.427 0.572 0.018
Cl 2a 0.929 0.429 0.849
Cl 2a 0.258 0.249 0.381
Cl 2a 0.100 0.750 0.194
Cl 2a 0.093 0.903 0.713
Cl 2a 0.264 0.093 0.853
Cl 2a 0.763 0.252 0.676
Cl 2a 0.592 0.926 0.376
Cl 2a 0.428 0.250 0.050
Cl 2a 0.591 0.573 0.374
Cl 2a 0.763 0.074 0.206
Cl 2a 0.925 0.926 0.356
Cl 2a 0.592 0.251 0.344
Cl 2a 0.765 0.574 0.700
In has 6 Cl at 2.52–2.54 Å; Te has 4 Cl at 2.34–2.55 Å.

The relaxation of S10 on the coarser k-mesh, printed by the script:
step   energy/eV  volume/Å³  force/(eV/Å)  pressure/GPa  cycles
   1  -465.04025   1236.204        0.4374         1.375      24
   2  -465.07214   1261.079        0.4334         1.128      18
   3  -465.19472   1269.674         0.041         0.131      15
   4  -465.19592   1268.761        0.0105         0.046      12
   5  -465.18718    1258.28        0.0705         0.065      13
   6  -465.19492    1264.41        0.0161          0.13      13

VASP's OSZICAR for S10, on the final 4×2×2 k-mesh:
       N       E                     dE             d eps       ncg     rms          rms(c)
DAV:   1    -0.465980667550E+03   -0.46598E+03   -0.20568E+01  9464   0.577E+01    0.660E+00
DAV:   2    -0.465482349737E+03    0.49832E+00   -0.37185E+00 10128   0.248E+01    0.692E+00
DAV:   3    -0.465424642394E+03    0.57707E-01   -0.44513E-01 10352   0.521E+00    0.587E+00
DAV:   4    -0.465382991576E+03    0.41651E-01   -0.10203E-01  9848   0.410E+00    0.345E+00
DAV:   5    -0.465358825586E+03    0.24166E-01   -0.17884E-01  9264   0.566E+00    0.107E+00
DAV:   6    -0.465362572258E+03   -0.37467E-02   -0.53586E-02  9880   0.201E+00    0.762E-01
DAV:   7    -0.465363242909E+03   -0.67065E-03   -0.46425E-03 10464   0.597E-01    0.695E-01
DAV:   8    -0.465363295713E+03   -0.52804E-04   -0.54476E-04 10152   0.378E-01    0.657E-01
DAV:   9    -0.465364410768E+03   -0.11151E-02   -0.34090E-03  9416   0.810E-01    0.324E-01
DAV:  10    -0.465364871501E+03   -0.46073E-03   -0.16640E-03  9936   0.444E-01    0.224E-01
DAV:  11    -0.465364832251E+03    0.39249E-04   -0.80280E-05  5784   0.143E-01    0.192E-01
DAV:  12    -0.465364859939E+03   -0.27688E-04   -0.51257E-04  7896   0.253E-01    0.104E-01
DAV:  13    -0.465365195751E+03   -0.33581E-03   -0.50893E-04  8864   0.351E-01    0.608E-02
DAV:  14    -0.465365358820E+03   -0.16307E-03   -0.12738E-04  6624   0.967E-02    0.640E-02
DAV:  15    -0.465365452079E+03   -0.93259E-04   -0.68632E-05  5272   0.124E-01    0.479E-02
DAV:  16    -0.465365527106E+03   -0.75027E-04   -0.10041E-04  5864   0.118E-01    0.224E-02
DAV:  17    -0.465365555896E+03   -0.28790E-04   -0.20939E-05  4312   0.713E-02    0.138E-02
DAV:  18    -0.465365565783E+03   -0.98868E-05   -0.31338E-05  4856   0.555E-02
   1 F= -.46536557E+03 E0= -.46536557E+03  d E =-.182178E-13

S214, as DFT relaxed it:
P1; a 6.253, b 6.708, c 14.662, α 80.4, β 85.5, γ 67.9
In 0.538 0.047 0.092
In 0.015 0.176 0.957
In 0.972 0.371 0.704
In 0.956 0.926 0.578
Te 0.068 0.784 0.313
Cl 0.708 0.689 0.601
Cl 0.744 0.106 0.435
Cl 0.246 0.381 0.997
Cl 0.323 0.837 0.042
Cl 0.407 0.534 0.263
Cl 0.876 0.722 0.168
Cl 0.319 0.087 0.239
Cl 0.770 0.279 0.104
Cl 0.195 0.165 0.574
Cl 0.755 0.501 0.850
Cl 0.203 0.620 0.695
Cl 0.715 0.155 0.693
Cl 0.249 0.070 0.811
Cl 0.286 0.730 0.457
Cl 0.778 0.959 0.941
Cl 0.917 0.533 0.387
In has 6 Cl at 2.44–2.70 Å; Te has 4 Cl at 2.31–2.68 Å.

The relaxation of S214 on the coarser k-mesh, printed by the script:
step   energy/eV  volume/Å³  force/(eV/Å)  pressure/GPa  cycles
   1   -232.2252     553.56         0.565         1.467       5
   2    -232.232    564.697        0.5589         1.093      12
   3  -232.29746    560.595        0.0815         0.181      14
   4  -232.29901    561.618        0.0249         0.072      11

VASP's OSZICAR for S214, on the final 4×4×2 k-mesh:
       N       E                     dE             d eps       ncg     rms          rms(c)
DAV:   1    -0.232298412920E+03   -0.23230E+03   -0.43208E+00  8088   0.204E+01    0.405E+00
DAV:   2    -0.232306605673E+03   -0.81928E-02   -0.34107E-01  8952   0.708E+00    0.355E+00
DAV:   3    -0.232312960019E+03   -0.63543E-02   -0.63227E-02  8960   0.226E+00    0.259E+00
DAV:   4    -0.232317273126E+03   -0.43131E-02   -0.24596E-02  8424   0.208E+00    0.485E-01
DAV:   5    -0.232317589067E+03   -0.31594E-03   -0.65785E-03  8808   0.121E+00    0.362E-01
DAV:   6    -0.232317662906E+03   -0.73839E-04   -0.74949E-04  8960   0.284E-01    0.324E-01
DAV:   7    -0.232317657665E+03    0.52416E-05   -0.10030E-04  7232   0.122E-01    0.200E-01
DAV:   8    -0.232317642058E+03    0.15607E-04   -0.23871E-05  4520   0.183E-01    0.561E-02
DAV:   9    -0.232317645321E+03   -0.32630E-05   -0.85497E-05  6120   0.737E-02    0.152E-02
DAV:  10    -0.232317646489E+03   -0.11681E-05   -0.82143E-06  4104   0.629E-02
   1 F= -.23231765E+03 E0= -.23231765E+03  d E =-.797209E-20

S223, as DFT relaxed it:
P1; a 6.407, b 6.891, c 13.078, α 79.4, β 83.9, γ 89.4
In 0.895 0.393 0.410
In 0.363 0.481 0.540
In 0.934 0.204 0.162
In 0.469 0.130 0.027
Te 0.447 0.712 0.799
Cl 0.774 0.925 0.093
Cl 0.635 0.297 0.857
Cl 0.578 0.599 0.365
Cl 0.076 0.494 0.227
Cl 0.255 0.001 0.202
Cl 0.335 0.795 0.984
Cl 0.134 0.315 0.982
Cl 0.204 0.194 0.478
Cl 0.579 0.749 0.606
Cl 0.777 0.833 0.813
Cl 0.069 0.687 0.459
Cl 0.761 0.096 0.346
Cl 0.682 0.271 0.585
Cl 0.155 0.462 0.709
Cl 0.268 0.003 0.747
Cl 0.617 0.401 0.111
In has 6 Cl at 2.44–2.65 Å; Te has 4 Cl at 2.32–2.62 Å.

The relaxation of S223 on the coarser k-mesh, printed by the script:
step   energy/eV  volume/Å³  force/(eV/Å)  pressure/GPa  cycles
   1  -232.23951     555.41        0.5792         1.466      13
   2   -232.2452    566.587        0.5681         1.117      15
   3  -232.30997     562.97        0.0546         0.128      11
   4  -232.31121    564.239        0.0284         0.067      12

VASP's OSZICAR for S223, on the final 4×4×2 k-mesh:
       N       E                     dE             d eps       ncg     rms          rms(c)
DAV:   1    -0.232307373744E+03   -0.23231E+03   -0.44690E+00  8056   0.193E+01    0.410E+00
DAV:   2    -0.232320573785E+03   -0.13200E-01   -0.34906E-01  8960   0.701E+00    0.363E+00
DAV:   3    -0.232326701113E+03   -0.61273E-02   -0.59239E-02  8960   0.221E+00    0.263E+00
DAV:   4    -0.232330817503E+03   -0.41164E-02   -0.24586E-02  8480   0.219E+00    0.477E-01
DAV:   5    -0.232331149985E+03   -0.33248E-03   -0.68784E-03  8912   0.127E+00    0.343E-01
DAV:   6    -0.232331213542E+03   -0.63557E-04   -0.75618E-04  8960   0.265E-01    0.336E-01
DAV:   7    -0.232331213571E+03   -0.29106E-07   -0.81625E-05  6984   0.118E-01    0.292E-01
DAV:   8    -0.232331185184E+03    0.28386E-04   -0.12623E-04  6568   0.198E-01    0.513E-02
DAV:   9    -0.232331189527E+03   -0.43422E-05   -0.83456E-05  5760   0.679E-02    0.277E-02
DAV:  10    -0.232331189349E+03    0.17762E-06   -0.54347E-06  4112   0.541E-02
   1 F= -.23233119E+03 E0= -.23233119E+03  d E =-.433960E-14

S255, as DFT relaxed it:
P1; a 6.391, b 7.138, c 13.049, α 100.5, β 96.0, γ 104.0
In 0.038 0.591 0.406
In 0.561 0.525 0.548
In 0.072 0.775 0.160
In 0.558 0.844 0.028
Te 0.578 0.087 0.773
Cl 0.326 0.060 0.107
Cl 0.328 0.763 0.857
Cl 0.302 0.385 0.371
Cl 0.843 0.480 0.218
Cl 0.813 0.984 0.202
Cl 0.809 0.114 0.946
Cl 0.834 0.654 0.982
Cl 0.774 0.788 0.456
Cl 0.375 0.214 0.612
Cl 0.390 0.279 0.870
Cl 0.798 0.316 0.470
Cl 0.273 0.878 0.346
Cl 0.264 0.701 0.589
Cl 0.775 0.740 0.713
Cl 0.888 0.314 0.748
Cl 0.325 0.569 0.097
In has 6 Cl at 2.44–2.66 Å; Te has 4 Cl at 2.32–2.76 Å.

The relaxation of S255 on the coarser k-mesh, printed by the script:
step   energy/eV  volume/Å³  force/(eV/Å)  pressure/GPa  cycles
   1   -232.1767    554.986         0.564         1.474      14
   2  -232.18038    566.141        0.5748         1.154      15
   3  -232.24775     564.24        0.0588         0.036      17
   4  -232.24762    559.529        0.0714         0.053      11
   5  -232.25152    561.118        0.0113         0.071      12

VASP's OSZICAR for S255, on the final 4×4×2 k-mesh:
       N       E                     dE             d eps       ncg     rms          rms(c)
DAV:   1    -0.232260906156E+03   -0.23226E+03   -0.44081E+00  8080   0.193E+01    0.407E+00
DAV:   2    -0.232273775059E+03   -0.12869E-01   -0.34138E-01  8960   0.692E+00    0.365E+00
DAV:   3    -0.232279847817E+03   -0.60728E-02   -0.56290E-02  8952   0.210E+00    0.270E+00
DAV:   4    -0.232283961070E+03   -0.41133E-02   -0.24570E-02  8440   0.204E+00    0.454E-01
DAV:   5    -0.232284250371E+03   -0.28930E-03   -0.61001E-03  8864   0.121E+00    0.312E-01
DAV:   6    -0.232284315808E+03   -0.65437E-04   -0.73803E-04  8960   0.274E-01    0.297E-01
DAV:   7    -0.232284310745E+03    0.50631E-05   -0.90963E-05  6960   0.144E-01    0.178E-01
DAV:   8    -0.232284300556E+03    0.10190E-04   -0.50375E-05  5088   0.137E-01    0.445E-02
DAV:   9    -0.232284304120E+03   -0.35646E-05   -0.76670E-05  6456   0.667E-02    0.178E-02
DAV:  10    -0.232284304614E+03   -0.49424E-06   -0.49460E-06  4112   0.513E-02
   1 F= -.23228430E+03 E0= -.23228430E+03  d E =-.602366E-15

S517, as DFT relaxed it:
P1; a 6.295, b 12.076, c 15.805, α 67.6, β 88.5, γ 86.1
In 0.862 0.189 0.964
In 0.362 0.998 0.347
In 0.362 0.873 0.598
In 0.362 0.258 0.826
In 0.362 0.443 0.458
In 0.862 0.063 0.217
In 0.862 0.548 0.248
In 0.862 0.367 0.608
Te 0.362 0.623 0.096
Te 0.862 0.797 0.749
Cl 0.710 0.500 0.107
Cl 0.043 0.377 0.849
Cl 0.595 0.419 0.717
Cl 0.109 0.608 0.348
Cl 0.003 0.244 0.091
Cl 0.726 0.623 0.858
Cl 0.510 0.930 0.728
Cl 0.033 0.991 0.607
Cl 0.616 0.387 0.348
Cl 0.082 0.304 0.483
Cl 0.492 0.797 0.987
Cl 0.014 0.737 0.107
Cl 0.214 0.685 0.728
Cl 0.205 0.938 0.226
Cl 0.018 0.120 0.340
Cl 0.528 0.314 0.953
Cl 0.691 0.745 0.607
Cl 0.706 0.883 0.340
Cl 0.520 0.179 0.226
Cl 0.998 0.862 0.858
Cl 0.151 0.416 0.230
Cl 0.130 0.206 0.717
Cl 0.138 0.508 0.584
Cl 0.573 0.697 0.230
Cl 0.502 0.055 0.473
Cl 0.232 0.558 0.988
Cl 0.642 0.556 0.483
Cl 0.722 0.008 0.091
Cl 0.197 0.076 0.953
Cl 0.221 0.816 0.473
Cl 0.682 0.117 0.849
Cl 0.586 0.251 0.584
In has 6 Cl at 2.41–2.74 Å; Te has 4 or 6 Cl at 2.33–2.80 Å.

The relaxation of S517 on the coarser k-mesh, printed by the script:
step   energy/eV  volume/Å³  force/(eV/Å)  pressure/GPa  cycles
   1  -463.98073   1113.231        0.5265          1.34      15
   2  -463.97813    1135.64        0.5234         1.042      20
   3  -464.10502   1112.931        0.3661         0.768      13
   4  -464.16786   1125.369        0.2772             0      14
   5  -464.18166   1119.373         0.217        -0.001      13
   6  -464.18314   1117.475        0.3253        -0.147      13
   7  -464.19933   1114.138         0.472        -0.117      17
   8  -464.20495   1115.609        0.4196         0.242      17
   9  -464.26348   1114.793         0.244         0.128      16
  10  -464.26785   1119.546        0.2456          0.03      16
  11  -464.29197   1116.411        0.1694         0.083      15
  12  -464.29671   1115.823        0.1913         0.018      13
  13  -464.30339   1113.666        0.5109         0.059      13
  14  -464.30926   1110.338        0.2183         0.203      15
  15   -464.3029   1112.094        0.5876          0.04      12
  16  -464.26905    1118.29        0.5271         0.044      15
  17  -464.32213   1115.423        0.3664         0.051      18
  18   -464.3203   1117.695        0.2297         0.034      13
  19  -464.32822   1114.998        0.0983         0.055      13
  20  -464.32816   1111.966        0.1073         0.067      13
  21  -464.33123   1112.064        0.1005         0.147      13
  22  -464.32742    1119.13        0.1838         0.107      13
  23  -464.33122   1118.796        0.1046         0.028      12
  24  -464.33229   1116.679        0.0503         0.032      13
  25  -464.33095   1109.719        0.0633         0.092      13
  26  -464.33273   1111.263        0.0433         0.237      12
  27  -464.25001   1130.366        0.4811        -0.149      18
  28    -464.333   1114.168        0.0951          0.07      12
  29  -464.33384   1114.148        0.0824         0.102      12
  30  -464.33529   1113.355         0.046         0.049      12
  31  -464.33538   1113.355        0.0467         0.035      20
  32  -464.31404   1135.761        0.0386        -0.211      16
  33  -464.34346   1107.486         0.021         0.109      13
  34  -464.36491   1103.987        0.1091         0.134      16
  35   -464.3657   1099.355        0.3501         0.233      15
  36  -464.37857   1105.787        0.2467         0.087      12
  37  -464.37512   1107.074         0.233         0.001      15
  38  -464.37685   1106.452        0.2195         0.022      15
  39  -464.38473   1104.521        0.1455         0.073      15
  40  -464.37935   1105.563        0.2315         0.042      12
  41  -464.38856   1105.328        0.0631         0.039      12
  42  -464.38906   1104.082        0.0453         0.166      11
  43  -464.38963   1106.124        0.0223         0.143      12
  44  -464.38311   1115.172         0.058        -0.108      13
  45   -464.3886   1109.637        0.0105        -0.012      13
  46  -464.38923   1107.984        0.0072         0.081      12

VASP's OSZICAR for S517, on the final 4×2×2 k-mesh:
       N       E                     dE             d eps       ncg     rms          rms(c)
DAV:   1    -0.464393261191E+03   -0.46439E+03   -0.79737E+00  9330   0.243E+01    0.673E+00
DAV:   2    -0.464405558199E+03   -0.12297E-01   -0.68113E-01 10560   0.833E+00    0.629E+00
DAV:   3    -0.464415809214E+03   -0.10251E-01   -0.12103E-01 10560   0.214E+00    0.509E+00
DAV:   4    -0.464421967795E+03   -0.61586E-02   -0.75979E-02 10040   0.208E+00    0.197E+00
DAV:   5    -0.464422599294E+03   -0.63150E-03   -0.19647E-02 10030   0.151E+00    0.514E-01
DAV:   6    -0.464422826010E+03   -0.22672E-03   -0.20418E-03 10560   0.377E-01    0.515E-01
DAV:   7    -0.464422856795E+03   -0.30785E-04   -0.31646E-04  9360   0.152E-01    0.359E-01
DAV:   8    -0.464422848497E+03    0.82981E-05   -0.19239E-04  7690   0.132E-01    0.950E-02
DAV:   9    -0.464422843626E+03    0.48709E-05   -0.63805E-05  5660   0.771E-02
   1 F= -.46442284E+03 E0= -.46442284E+03  d E =-.415808E-18
